# Adsorption in HSE06 for S248: BaZn3Au5

Its self-consistent runs, the preliminary ones and those for corrections included. Energies and band edges depend on the cutoff and k-points, and different programs and functionals share no zero. A gap that is reported also takes in k-points off these meshes
| Program | Functional | Cutoff (eV) | Cell | Å³/atom | k-points | Energy (eV) | Band edges on its mesh (eV) | Pressure (GPa) | Largest force (eV/Å) |
| --- | --- | --- | --- | --- | --- | --- | --- | --- | --- |
| Our DFT code | r2scan+rvv10 | 500 | Ba2Au10Zn6 | 20.176 | 14 | −163484.26182 |  | −0.316 | 0.0560 |
| Our DFT code | r2scan+rvv10 | 500 | Ba2Au10Zn6 | 20.105 | 58 | −163484.18229 |  | −0.009 | 0.0032 |
| Our DFT code | r2scan+rvv10 | 500 | Ba2Au10Zn6 | 20.105 | 136 | −163484.18092 |  | 0.016 | 0.0252 |
| Our DFT code | r2scan+rvv10 | 500 | Au10Zn6Ba2 | 53.844 | 18 | −163478.82399 |  | −0.738 | 0.3932 |
| Our DFT code | r2scan+rvv10 | 500 | Au10Zn6Ba2 | 53.844 | 18 | −163478.84796 |  | −0.687 | 0.3898 |
| Our DFT code | r2scan+rvv10 | 500 | Au10Zn6Ba2 | 53.844 | 18 | −163478.87993 |  | −0.582 | 0.3025 |
| Our DFT code | r2scan+rvv10 | 500 | Au10Zn6Ba2H1 | 51.010 | 7 | −163494.83733 |  | −0.599 | 0.4750 |
| Our DFT code | r2scan+rvv10 | 500 | Au10Zn6Ba2 | 53.844 | 7 | −163478.91925 |  | −0.666 | 0.4005 |
| Our DFT code | r2scan+rvv10 | 500 | Au10Zn6Ba2H1 | 51.010 | 7 | −163494.91762 |  | −0.642 | 0.3361 |
| Our DFT code | r2scan+rvv10 | 500 | Au10Zn6Ba2 | 53.844 | 7 | −163478.96307 |  | −0.561 | 0.3557 |
| Our DFT code | r2scan+rvv10 | 500 | Au10Zn6Ba2H1 | 51.010 | 7 | −163494.76230 |  | −0.765 | 0.3989 |
| Our DFT code | r2scan+rvv10 | 500 | Au10Zn6Ba2H1 | 51.010 | 7 | −163494.72618 |  | −0.635 | 0.4580 |
| Our DFT code | r2scan+rvv10 | 500 | Au10Zn6Ba2H1 | 51.010 | 7 | −163494.77194 |  | −0.733 | 0.3967 |
| Our DFT code | r2scan+rvv10 | 500 | Au10Zn6Ba2H1 | 51.010 | 7 | −163494.59890 |  | −0.819 | 0.4898 |
| Our DFT code | r2scan+rvv10 | 500 | Au10Zn6Ba2H1 | 51.010 | 11 | −163494.93400 |  | −0.656 | 0.3587 |
| Our DFT code | r2scan+rvv10 | 500 | Au10Zn6Ba2 | 53.844 | 11 | −163478.95740 |  | −0.584 | 0.2882 |
| Our DFT code | r2scan+rvv10 | 500 | Au10Zn6Ba2H1 | 51.010 | 11 | −163494.80572 |  | −0.515 | 0.3583 |
| Our DFT code | r2scan+rvv10 | 500 | Au10Zn6Ba2 | 53.844 | 11 | −163478.91906 |  | −0.688 | 0.4247 |
| Our DFT code | r2scan+rvv10 | 500 | Au10Zn6Ba2H1 | 51.010 | 11 | −163494.71485 |  | −0.555 | 0.4464 |
| Our DFT code | r2scan+rvv10 | 500 | Au10Zn6Ba2H1 | 51.010 | 11 | −163494.77424 |  | −0.728 | 0.3327 |
| Our DFT code | r2scan+rvv10 | 500 | Au10Zn6Ba2H1 | 51.010 | 26 | −163494.84208 |  | −0.654 | 0.3656 |
| Our DFT code | r2scan+rvv10 | 500 | Au10Zn6Ba2 | 53.844 | 26 | −163478.86646 |  | −0.575 | 0.2938 |
| Our DFT code | r2scan+rvv10 | 500 | Au10Zn6Ba2 | 53.844 | 11 | −163478.95912 |  | −0.574 | 0.3165 |
| Our DFT code | r2scan+rvv10 | 500 | H2 | 975.000 | 1 | −31.80139 | −10.7587 0.1264 | 0.000 | 0.0089 |
| Our DFT code | hse06+d4 | 420 | Au10Zn6Ba2 | 53.844 | 7 | −163354.31206 |  |  | 0.3931 |
| Our DFT code | hse06+d4 | 420 | Au10Zn6Ba2H1 | 51.010 | 7 | −163370.30282 |  |  | 0.4013 |
| Our DFT code | r2scan+rvv10 | 500 | Au10Zn6Ba2H1 | 51.010 | 7 | −163494.94852 |  |  | 0.3565 |
| Our DFT code | r2scan+rvv10 | 500 | Au10Zn6Ba2H1 | 51.010 | 26 | −163494.84208 |  |  | 0.3656 |
| Our DFT code | r2scan+rvv10 | 500 | Au10Zn6Ba2 | 53.844 | 7 | −163478.96307 |  |  | 0.3557 |
| Our DFT code | r2scan+rvv10 | 500 | Au10Zn6Ba2 | 53.844 | 26 | −163478.86646 |  |  | 0.2938 |
| Our DFT code | hse06+d4 | 420 | Au10Zn6Ba2H1 | 51.010 | 7 | −163370.12933 |  |  | 0.4390 |
| Our DFT code | r2scan+rvv10 | 500 | Au10Zn6Ba2H1 | 51.010 | 7 | −163494.78731 |  |  | 0.3760 |
| Our DFT code | r2scan+rvv10 | 500 | Au10Zn6Ba2H1 | 51.010 | 26 | −163494.67800 |  |  | 0.3320 |
| Our DFT code | hse06+d4 | 420 | H2 | 975.000 | 1 | −31.79663 | −11.5705 −0.0797 |  | 0.1289 |
